# Ordering by a cluster expansion and Monte Carlo: TiSi3PbSe9

DFT here is VASP in r²SCAN+rVV10.

## The cells

The lattice of TiSi3PbSe9 (F2), in its primitive cell (Å, degrees and fractional coordinates), with the shared sites' fillings Si 0.75, Ti 0.25
P1; a 6.082, b 14.766, c 16.749, α 83.5, β 88.8, γ 85.0
Pb 0.988 0.985 0.674
Si/Ti 0.721 0.695 0.428
Pb 0.790 0.487 0.286
Si/Ti 0.954 0.851 0.942
Si/Ti 0.076 0.765 0.556
Si/Ti 0.783 0.686 0.029
Si/Ti 0.426 0.929 0.834
Si/Ti 0.318 0.600 0.134
Si/Ti 0.289 0.685 0.326
Si/Ti 0.524 0.803 0.652
Se 0.941 0.619 0.520
Se 0.859 0.861 0.477
Se 0.892 0.770 0.686
Se 0.809 0.828 0.070
Se 0.407 0.676 0.603
Se 0.288 0.905 0.962
Se 0.937 0.707 0.903
Se 0.779 0.966 0.855
Se 0.916 0.699 0.305
Se 0.384 0.794 0.785
Se 0.404 0.797 0.397
Se 0.393 0.726 0.196
Se 0.575 0.530 0.790
Se 0.348 0.920 0.573
Se 0.475 0.563 0.400
Se 0.960 0.566 0.109
Se 0.670 0.953 0.251
Se 0.453 0.633 0.006
Pb 0.146 0.518 0.712
Si/Ti 0.918 0.233 0.452
Pb 1.000 0.014 0.336
Si/Ti 0.197 0.319 0.978
Si/Ti 0.266 0.309 0.572
Si/Ti 0.013 0.156 0.063
Si/Ti 0.666 0.401 0.869
Si/Ti 0.545 0.075 0.169
Si/Ti 0.475 0.202 0.344
Si/Ti 0.693 0.319 0.679
Se 0.123 0.143 0.539
Se 0.049 0.380 0.477
Se 0.068 0.308 0.697
Se 0.043 0.301 0.103
Se 0.596 0.205 0.608
Se 0.529 0.372 0.998
Se 0.170 0.178 0.936
Se 0.022 0.437 0.893
Se 0.104 0.220 0.322
Se 0.597 0.272 0.810
Se 0.585 0.326 0.398
Se 0.598 0.215 0.214
Se 0.305 0.055 0.757
Se 0.516 0.440 0.600
Se 0.629 0.087 0.429
Se 0.188 0.036 0.151
Se 0.408 0.466 0.208
Se 0.686 0.096 0.038
The framework's group is P-1 in its ordering F2-1, but its mean structure, from which this lattice is taken, is too distorted to keep it. So sites which that group would make equivalent are fitted separately, and can come out unequal.

The last line of VASP's OSZICAR on the fine mesh, in eV for the primitive cell
F2-1, 56 atoms: 1 F= -.93217164E+03 E0= -.93217164E+03  d E =-.103784E-51
O2, 56 atoms: 1 F= -.93120527E+03 E0= -.93120527E+03  d E =-.170722E-65
O3, 56 atoms: 1 F= -.93097713E+03 E0= -.93097713E+03  d E =-.655361E-63
O4, 56 atoms: 1 F= -.93090562E+03 E0= -.93090562E+03  d E =-.176315E-96
O5, 56 atoms: 1 F= -.93053994E+03 E0= -.93053994E+03  d E =-.178698E-64
O6, 56 atoms: 1 F= -.93053800E+03 E0= -.93053800E+03  d E =-.458086E-95
O7, 56 atoms: 1 F= -.93053597E+03 E0= -.93053597E+03  d E =-.136482E-73
O8, 56 atoms: 1 F= -.93041320E+03 E0= -.93041320E+03  d E =-.787993-116
O9, 56 atoms: 1 F= -.93041178E+03 E0= -.93041178E+03  d E =-.875585-108
O10, 56 atoms: 1 F= -.93037152E+03 E0= -.93037152E+03  d E =-.134290-113
O11, 56 atoms: 1 F= -.92997909E+03 E0= -.92997909E+03  d E =-.358415-113

Orderings in DFT, in meV per atom from the lowest. Those without an earlier name are named O with their rank
| Ordering | Atoms | Space group | Volume (Å³/atom) | Gap in r²SCAN+rVV10 (eV) | DFT | Predicted with it left out |
| --- | --- | --- | --- | --- | --- | --- |
| F2-1 | 56 | P-1 | 26.59 | 0.845 | 0.00 | 2.30 |
| O2 | 56 | P1 | 26.94 | 0.816 | 17.26 | 15.64 |
| O3 | 56 | P1 | 26.92 | 0.911 | 21.33 | 19.49 |
| O4 | 56 | P1 | 27.55 | 0.943 | 22.61 | 26.54 |
| O5 | 56 | P1 | 27.21 | 0.984 | 29.14 | 30.27 |
| O6 | 56 | P1 | 27.31 | 1.020 | 29.17 | 26.87 |
| O7 | 56 | P1 | 27.03 | 0.974 | 29.21 | 27.70 |
| O8 | 56 | P1 | 26.89 | 1.133 | 31.40 | 31.62 |
| O9 | 56 | P1 | 27.74 | 1.048 | 31.43 | 37.14 |
| O10 | 56 | P1 | 27.81 | 1.091 | 32.14 | 30.52 |
| O11 | 56 | P1 | 27.85 | 1.080 | 39.15 | 36.50 |

## Every temperature

Canonical Monte Carlo (mchammer), cooling 16 boxes of 6×4×4 cells with 1536 shared sites, for about 269 kept sweeps at each temperature. Energies are from the lowest ordering in DFT, and ± is the standard error over the boxes. Vibrations are left out. The random limit has 44.30 meV per atom (± 4.78 over refits, for its height over the lowest ordering's fitted energy), and an entropy of 0.1607 k per atom, from which the rest is integrated. Its error grows on cooling, and can take it below zero
| T (K) | Energy (meV/atom) | Heat capacity (k per shared site) | Entropy (k/atom) | Free energy (meV/atom) |
| --- | --- | --- | --- | --- |
| 40000 | 42.21 ± 0.02 | 0.003 ± 0.000 | 0.1604 | −510.55 |
| 16000 | 38.59 ± 0.04 | 0.015 ± 0.000 | 0.1585 | −179.98 |
| 9000 | 33.59 ± 0.03 | 0.048 ± 0.002 | 0.1535 | −85.45 |
| 6000 | 27.89 ± 0.03 | 0.112 ± 0.004 | 0.1443 | −46.72 |
| 4000 | 20.29 ± 0.02 | 0.214 ± 0.006 | 0.1259 | −23.12 |
| 3078 | 14.82 ± 0.02 | 0.266 ± 0.004 | 0.1077 | −13.74 |
| 3000 | 14.33 ± 0.02 | 0.269 ± 0.005 | 0.1058 | −13.02 |
| 2841 | 13.24 ± 0.01 | 0.279 ± 0.005 | 0.1015 | −11.60 |
| 2723 | 12.42 ± 0.01 | 0.283 ± 0.003 | 0.0980 | −10.59 |
| 2604 | 11.56 ± 0.01 | 0.297 ± 0.005 | 0.0943 | −9.60 |
| 2486 | 10.71 ± 0.01 | 0.304 ± 0.004 | 0.0904 | −8.66 |
| 2400 | 10.09 ± 0.01 | 0.296 ± 0.004 | 0.0875 | −8.00 |
| 2249 | 8.98 ± 0.01 | 0.295 ± 0.006 | 0.0820 | −6.90 |
| 2131 | 8.14 ± 0.01 | 0.289 ± 0.004 | 0.0775 | −6.09 |
| 2000 | 7.20 ± 0.01 | 0.291 ± 0.006 | 0.0722 | −5.24 |
| 1894 | 6.47 ± 0.01 | 0.281 ± 0.007 | 0.0678 | −4.60 |
| 1700 | 5.15 ± 0.02 | 0.263 ± 0.005 | 0.0593 | −3.54 |
| 1450 | 3.62 ± 0.02 | 0.204 ± 0.008 | 0.0480 | −2.37 |
| 1200 | 2.38 ± 0.01 | 0.183 ± 0.009 | 0.0370 | −1.44 |
| 1050 | 1.75 ± 0.01 | 0.154 ± 0.007 | 0.0304 | −1.01 |
| 900 | 1.19 ± 0.01 | 0.112 ± 0.005 | 0.0237 | −0.65 |
| 780 | 0.86 ± 0.01 | 0.107 ± 0.007 | 0.0191 | −0.43 |
| 680 | 0.60 ± 0.01 | 0.089 ± 0.008 | 0.0151 | −0.28 |
| 600 | 0.43 ± 0.01 | 0.071 ± 0.008 | 0.0120 | −0.19 |
| 520 | 0.30 ± 0.01 | 0.059 ± 0.005 | 0.0093 | −0.11 |
| 450 | 0.20 ± 0.01 | 0.046 ± 0.003 | 0.0067 | −0.06 |
| 390 | 0.12 ± 0.00 | 0.043 ± 0.005 | 0.0045 | −0.04 |
| 340 | 0.07 ± 0.01 | 0.021 ± 0.003 | 0.0030 | −0.02 |
| 300 | 0.03 ± 0.01 | 0.014 ± 0.003 | 0.0017 | −0.01 |
| 260 | 0.01 ± 0.01 | 0.006 ± 0.002 | 0.0009 | −0.01 |
| 225 | 0.01 ± 0.00 | 0.007 ± 0.004 | 0.0005 | 0.00 |
| 195 | 0.00 ± 0.00 | 0.000 ± 0.000 | 0.0002 | 0.00 |
| 170 | 0.00 ± 0.00 | 0.000 ± 0.000 | 0.0002 | 0.00 |
| 145 | 0.00 ± 0.00 | 0.000 ± 0.000 | 0.0002 | 0.00 |
| 125 | 0.00 ± 0.00 | 0.000 ± 0.000 | 0.0002 | 0.00 |
| 105 | 0.00 ± 0.00 | 0.000 ± 0.000 | 0.0002 | 0.00 |
| 90 | 0.00 ± 0.00 | 0.000 ± 0.000 | 0.0002 | 0.00 |
| 75 | 0.00 ± 0.00 | 0.000 ± 0.000 | 0.0002 | 0.00 |
| 62 | 0.00 ± 0.00 | 0.000 ± 0.000 | 0.0002 | 0.00 |
| 50 | 0.00 ± 0.00 | 0.000 ± 0.000 | 0.0002 | 0.00 |
| 40 | 0.00 ± 0.00 | 0.000 ± 0.000 | 0.0002 | 0.00 |

Order of Si/Ti in those boxes. α is the Warren–Cowley parameter of a shell, with its number of neighbours: negative where unlike neighbours are commoner than by chance. The strongest wave's share of the occupations' variance, and the correlation beyond a quarter of the box along each axis (a root mean square), are near 0 without long-range order. Both leave out the order that comes from each element's preference for kinds of site, which the next table has, so they are also 0 in a crystal that is fully ordered in that way
| T (K) | α at 2.95 Å (0.25) | α at 3.29 Å (0.75) | α at 3.69 Å (2) | α at 4.34 Å (0.5) | α at 4.52 Å (0.25) | Strongest wave | Far along a | Far along b | Far along c |
| --- | --- | --- | --- | --- | --- | --- | --- | --- | --- |
| 40000 | 0.028 | −0.051 | 0.019 | −0.033 | −0.082 | 0.034 | 0.03 | 0.03 | 0.03 |
| 16000 | 0.079 | −0.126 | 0.050 | −0.089 | −0.189 | 0.034 | 0.03 | 0.03 | 0.03 |
| 9000 | 0.157 | −0.210 | 0.097 | −0.178 | −0.281 | 0.033 | 0.03 | 0.03 | 0.03 |
| 6000 | 0.272 | −0.304 | 0.149 | −0.295 | −0.322 | 0.031 | 0.03 | 0.03 | 0.03 |
| 4000 | 0.429 | −0.407 | 0.226 | −0.483 | −0.299 | 0.027 | 0.02 | 0.02 | 0.02 |
| 3078 | 0.576 | −0.474 | 0.281 | −0.655 | −0.189 | 0.023 | 0.02 | 0.02 | 0.02 |
| 3000 | 0.586 | −0.479 | 0.285 | −0.673 | −0.178 | 0.022 | 0.02 | 0.02 | 0.02 |
| 2841 | 0.617 | −0.491 | 0.296 | −0.711 | −0.144 | 0.021 | 0.02 | 0.02 | 0.02 |
| 2723 | 0.638 | −0.500 | 0.304 | −0.738 | −0.119 | 0.021 | 0.02 | 0.02 | 0.02 |
| 2604 | 0.663 | −0.511 | 0.312 | −0.770 | −0.084 | 0.020 | 0.02 | 0.02 | 0.02 |
| 2486 | 0.688 | −0.519 | 0.320 | −0.805 | −0.052 | 0.019 | 0.02 | 0.02 | 0.02 |
| 2400 | 0.708 | −0.526 | 0.326 | −0.828 | −0.024 | 0.019 | 0.02 | 0.02 | 0.02 |
| 2249 | 0.741 | −0.539 | 0.335 | −0.877 | 0.030 | 0.018 | 0.02 | 0.02 | 0.02 |
| 2131 | 0.767 | −0.549 | 0.343 | −0.914 | 0.073 | 0.017 | 0.02 | 0.02 | 0.02 |
| 2000 | 0.798 | −0.560 | 0.351 | −0.959 | 0.126 | 0.016 | 0.02 | 0.02 | 0.02 |
| 1894 | 0.817 | −0.570 | 0.355 | −0.997 | 0.174 | 0.015 | 0.01 | 0.01 | 0.01 |
| 1700 | 0.861 | −0.590 | 0.364 | −1.069 | 0.272 | 0.014 | 0.01 | 0.01 | 0.01 |
| 1450 | 0.911 | −0.617 | 0.370 | −1.169 | 0.408 | 0.012 | 0.01 | 0.01 | 0.01 |
| 1200 | 0.949 | −0.647 | 0.371 | −1.270 | 0.547 | 0.009 | 0.01 | 0.01 | 0.01 |
| 1050 | 0.969 | −0.668 | 0.368 | −1.336 | 0.633 | 0.008 | 0.01 | 0.01 | 0.01 |
| 900 | 0.983 | −0.690 | 0.363 | −1.406 | 0.719 | 0.007 | 0.01 | 0.01 | 0.01 |
| 780 | 0.991 | −0.708 | 0.358 | −1.458 | 0.781 | 0.006 | 0.01 | 0.01 | 0.01 |
| 680 | 0.996 | −0.724 | 0.353 | −1.506 | 0.834 | 0.004 | 0.00 | 0.01 | 0.01 |
| 600 | 0.998 | −0.737 | 0.348 | −1.544 | 0.875 | 0.003 | 0.00 | 0.00 | 0.00 |
| 520 | 0.999 | −0.748 | 0.345 | −1.576 | 0.909 | 0.003 | 0.00 | 0.00 | 0.00 |
| 450 | 1.000 | −0.758 | 0.341 | −1.607 | 0.940 | 0.002 | 0.00 | 0.00 | 0.00 |
| 390 | 1.000 | −0.766 | 0.338 | −1.630 | 0.963 | 0.001 | 0.00 | 0.00 | 0.00 |
| 340 | 1.000 | −0.770 | 0.336 | −1.645 | 0.978 | 0.000 | 0.00 | 0.00 | 0.00 |
| 300 | 1.000 | −0.774 | 0.335 | −1.656 | 0.990 | 0.000 | 0.00 | 0.00 | 0.00 |
| 260 | 1.000 | −0.776 | 0.334 | −1.662 | 0.995 | 0.000 | 0.00 | 0.00 | 0.00 |
| 225 | 1.000 | −0.777 | 0.334 | −1.665 | 0.998 | 0.000 | 0.00 | 0.00 | 0.00 |
| 195 | 1.000 | −0.778 | 0.333 | −1.667 | 1.000 | 0.000 | 0.00 | 0.00 | 0.00 |
| 170 | 1.000 | −0.778 | 0.333 | −1.667 | 1.000 | 0.000 | 0.00 | 0.00 | 0.00 |
| 145 | 1.000 | −0.778 | 0.333 | −1.667 | 1.000 | 0.000 | 0.00 | 0.00 | 0.00 |
| 125 | 1.000 | −0.778 | 0.333 | −1.667 | 1.000 | 0.000 | 0.00 | 0.00 | 0.00 |
| 105 | 1.000 | −0.778 | 0.333 | −1.667 | 1.000 | 0.000 | 0.00 | 0.00 | 0.00 |
| 90 | 1.000 | −0.778 | 0.333 | −1.667 | 1.000 | 0.000 | 0.00 | 0.00 | 0.00 |
| 75 | 1.000 | −0.778 | 0.333 | −1.667 | 1.000 | 0.000 | 0.00 | 0.00 | 0.00 |
| 62 | 1.000 | −0.778 | 0.333 | −1.667 | 1.000 | 0.000 | 0.00 | 0.00 | 0.00 |
| 50 | 1.000 | −0.778 | 0.333 | −1.667 | 1.000 | 0.000 | 0.00 | 0.00 | 0.00 |
| 40 | 1.000 | −0.778 | 0.333 | −1.667 | 1.000 | 0.000 | 0.00 | 0.00 | 0.00 |

The three sizes side by side, as 4×2×2 / 6×4×2 / 6×4×4 cells, with about 2667 / 922 / 269 kept sweeps at each temperature. A larger box whose energy stays above a smaller one's may have fallen out of equilibrium, and its entropy is then too high
| T (K) | Energy (meV/atom) | Heat capacity (k per shared site) | Strongest wave of Si/Ti |
| --- | --- | --- | --- |
| 40000 | 42.28 / 42.26 / 42.21 | 0.00 / 0.00 / 0.00 | 0.16 / 0.06 / 0.03 |
| 16000 | 38.58 / 38.58 / 38.59 | 0.02 / 0.02 / 0.02 | 0.16 / 0.06 / 0.03 |
| 9000 | 33.52 / 33.61 / 33.59 | 0.05 / 0.05 / 0.05 | 0.15 / 0.06 / 0.03 |
| 6000 | 27.88 / 27.87 / 27.89 | 0.11 / 0.11 / 0.11 | 0.14 / 0.06 / 0.03 |
| 4000 | 20.20 / 20.23 / 20.29 | 0.21 / 0.21 / 0.21 | 0.12 / 0.05 / 0.03 |
| 3078 | 14.76 / 14.81 / 14.82 | 0.27 / 0.27 / 0.27 | 0.10 / 0.04 / 0.02 |
| 3000 | 14.18 / 14.29 / 14.33 | 0.27 / 0.28 / 0.27 | 0.10 / 0.04 / 0.02 |
| 2841 | 13.14 / 13.24 / 13.24 | 0.29 / 0.28 / 0.28 | 0.10 / 0.04 / 0.02 |
| 2723 | 12.33 / 12.38 / 12.42 | 0.29 / 0.29 / 0.28 | 0.09 / 0.04 / 0.02 |
| 2604 | 11.52 / 11.54 / 11.56 | 0.30 / 0.29 / 0.30 | 0.09 / 0.04 / 0.02 |
| 2486 | 10.65 / 10.70 / 10.71 | 0.30 / 0.29 / 0.30 | 0.08 / 0.04 / 0.02 |
| 2400 | 10.00 / 10.06 / 10.09 | 0.29 / 0.30 / 0.30 | 0.08 / 0.03 / 0.02 |
| 2249 | 8.87 / 8.95 / 8.98 | 0.30 / 0.29 / 0.29 | 0.08 / 0.03 / 0.02 |
| 2131 | 7.97 / 8.12 / 8.14 | 0.29 / 0.30 / 0.29 | 0.07 / 0.03 / 0.02 |
| 2000 | 7.07 / 7.19 / 7.20 | 0.29 / 0.29 / 0.29 | 0.07 / 0.03 / 0.02 |
| 1894 | 6.32 / 6.42 / 6.47 | 0.28 / 0.28 / 0.28 | 0.06 / 0.03 / 0.02 |
| 1700 | 5.05 / 5.13 / 5.15 | 0.26 / 0.26 / 0.26 | 0.06 / 0.02 / 0.01 |
| 1450 | 3.58 / 3.62 / 3.62 | 0.23 / 0.22 / 0.20 | 0.05 / 0.02 / 0.01 |
| 1200 | 2.29 / 2.37 / 2.38 | 0.18 / 0.18 / 0.18 | 0.04 / 0.02 / 0.01 |
| 1050 | 1.68 / 1.71 / 1.75 | 0.15 / 0.16 / 0.15 | 0.03 / 0.01 / 0.01 |
| 900 | 1.15 / 1.19 / 1.19 | 0.13 / 0.13 / 0.11 | 0.02 / 0.01 / 0.01 |
| 780 | 0.80 / 0.85 / 0.86 | 0.10 / 0.11 / 0.11 | 0.02 / 0.01 / 0.01 |
| 680 | 0.54 / 0.61 / 0.60 | 0.09 / 0.09 / 0.09 | 0.01 / 0.01 / 0.00 |
| 600 | 0.37 / 0.44 / 0.43 | 0.08 / 0.07 / 0.07 | 0.01 / 0.01 / 0.00 |
| 520 | 0.24 / 0.29 / 0.30 | 0.07 / 0.07 / 0.06 | 0.01 / 0.00 / 0.00 |
| 450 | 0.13 / 0.18 / 0.20 | 0.05 / 0.05 / 0.05 | 0.00 / 0.00 / 0.00 |
| 390 | 0.06 / 0.10 / 0.12 | 0.04 / 0.05 / 0.04 | 0.00 / 0.00 / 0.00 |
| 340 | 0.03 / 0.06 / 0.07 | 0.03 / 0.04 / 0.02 | 0.00 / 0.00 / 0.00 |
| 300 | 0.01 / 0.02 / 0.03 | 0.01 / 0.02 / 0.01 | 0.00 / 0.00 / 0.00 |
| 260 | 0.00 / 0.00 / 0.01 | 0.00 / 0.01 / 0.01 | 0.00 / 0.00 / 0.00 |
| 225 | 0.00 / 0.00 / 0.01 | 0.00 / 0.00 / 0.01 | 0.00 / 0.00 / 0.00 |
| 195 | 0.00 / 0.00 / 0.00 | 0.00 / 0.00 / 0.00 | 0.00 / 0.00 / 0.00 |
| 170 | 0.00 / 0.00 / 0.00 | 0.00 / 0.00 / 0.00 | 0.00 / 0.00 / 0.00 |
| 145 | 0.00 / 0.00 / 0.00 | 0.00 / 0.00 / 0.00 | 0.00 / 0.00 / 0.00 |
| 125 | 0.00 / 0.00 / 0.00 | 0.00 / 0.00 / 0.00 | 0.00 / 0.00 / 0.00 |
| 105 | 0.00 / 0.00 / 0.00 | 0.00 / 0.00 / 0.00 | 0.00 / 0.00 / 0.00 |
| 90 | 0.00 / 0.00 / 0.00 | 0.00 / 0.00 / 0.00 | 0.00 / 0.00 / 0.00 |
| 75 | 0.00 / 0.00 / 0.00 | 0.00 / 0.00 / 0.00 | 0.00 / 0.00 / 0.00 |
| 62 | 0.00 / 0.00 / 0.00 | 0.00 / 0.00 / 0.00 | 0.00 / 0.00 / 0.00 |
| 50 | 0.00 / 0.00 / 0.00 | 0.00 / 0.00 / 0.00 | 0.00 / 0.00 / 0.00 |
| 40 | 0.00 / 0.00 / 0.00 | 0.00 / 0.00 / 0.00 | 0.00 / 0.00 / 0.00 |
